# Ordering by a cluster expansion and Monte Carlo: Na9CaCu9Hg6Pd2Br36

DFT here is VASP in r²SCAN+rVV10.

## The cells

The lattice of Na9CaCu9Hg6Pd2Br36 (F2), in its primitive cell (Å, degrees and fractional coordinates), with the shared sites' fillings Ca 0.111, Pd 0.222, Hg 0.667
P1; a 11.917, b 12.305, c 14.285, α 106.9, β 104.9, γ 110.6
Na 0.901 0.096 0.856
Na 0.720 0.580 0.516
Na 0.381 0.562 0.843
Na 0.235 0.757 0.527
Na 0.734 0.913 0.516
Na 0.732 0.242 0.514
Na 0.887 0.732 0.854
Na 0.565 0.075 0.178
Na 0.548 0.412 0.170
Ca/Pd/Hg 0.557 0.742 0.176
Cu 0.893 0.458 0.996
Cu 0.512 0.147 0.866
Cu 0.216 0.127 0.677
Cu 0.417 0.269 0.327
Cu 0.248 0.842 0.257
Cu 0.275 0.495 0.504
Cu 0.196 0.474 0.204
Cu 0.189 0.396 0.951
Cu 0.157 0.106 0.196
Br 0.008 0.001 0.009
Br 0.799 0.156 0.681
Br 0.485 0.801 0.526
Br 0.994 0.990 0.536
Br 0.021 0.351 0.024
Br 0.773 0.478 0.678
Br 0.468 0.123 0.513
Br 0.997 0.326 0.529
Br 0.006 0.681 0.035
Br 0.800 0.824 0.689
Br 0.451 0.440 0.494
Br 0.983 0.650 0.532
Br 0.315 0.647 0.672
Br 0.117 0.805 0.350
Br 0.790 0.456 0.141
Br 0.331 0.687 0.218
Br 0.323 0.998 0.700
Br 0.105 0.129 0.347
Br 0.780 0.795 0.144
Br 0.317 0.013 0.209
Br 0.321 0.329 0.673
Br 0.128 0.484 0.350
Br 0.803 0.135 0.143
Br 0.300 0.314 0.188
Br 0.657 0.329 0.344
Br 0.432 0.499 0.027
Br 0.148 0.171 0.833
Br 0.644 0.351 0.861
Br 0.688 0.674 0.341
Br 0.443 0.813 0.018
Br 0.118 0.481 0.825
Br 0.635 0.679 0.849
Br 0.668 0.985 0.337
Br 0.453 0.153 0.017
Br 0.136 0.811 0.836
Br 0.642 0.019 0.855
Ca/Pd/Hg 0.563 0.075 0.674
Ca/Pd/Hg 0.566 0.759 0.704
Ca/Pd/Hg 0.545 0.384 0.674
Ca/Pd/Hg 0.931 0.909 0.338
Ca/Pd/Hg 0.921 0.223 0.335
Ca/Pd/Hg 0.914 0.567 0.335
Ca/Pd/Hg 0.197 0.705 0.979
Ca/Pd/Hg 0.203 0.044 0.953

The last line of VASP's OSZICAR on the fine mesh, in eV for the primitive cell
F2-1, 63 atoms: 1 F= -.99624638E+03 E0= -.99624638E+03  d E =-.515748E-25
O2, 63 atoms: 1 F= -.99602827E+03 E0= -.99602827E+03  d E =-.122528E-18
O3, 63 atoms: 1 F= -.99597543E+03 E0= -.99597543E+03  d E =-.238234E-11
O4, 63 atoms: 1 F= -.99592080E+03 E0= -.99592080E+03  d E =-.647783E-06
O6, 63 atoms: 1 F= -.99583767E+03 E0= -.99583767E+03  d E =-.111967E-10
O7, 63 atoms: 1 F= -.99582720E+03 E0= -.99582720E+03  d E =-.228011E-18  mag=     2.0012
O8, 63 atoms: 1 F= -.99581617E+03 E0= -.99581617E+03  d E =-.343138E-12
O9, 63 atoms: 1 F= -.99577634E+03 E0= -.99577634E+03  d E =-.285300E-18
O10, 63 atoms: 1 F= -.99577014E+03 E0= -.99577014E+03  d E =-.227619E-12
O11, 63 atoms: 1 F= -.99562509E+03 E0= -.99562509E+03  d E =-.421005E-29
O12, 63 atoms: 1 F= -.99559175E+03 E0= -.99559175E+03  d E =-.117326E-08
O13, 63 atoms: 1 F= -.99549525E+03 E0= -.99549525E+03  d E =-.225670E-31
O14, 63 atoms: 1 F= -.99549062E+03 E0= -.99549062E+03  d E =-.348199E-18
O15, 63 atoms: 1 F= -.99535224E+03 E0= -.99535224E+03  d E =-.142958E-16

Orderings in DFT, in meV per atom from the lowest. Those without an earlier name are named O with their rank
| Ordering | Atoms | Space group | Volume (Å³/atom) | Gap in r²SCAN+rVV10 (eV) | DFT | Predicted with it left out |
| --- | --- | --- | --- | --- | --- | --- |
| F2-1 | 63 | P1 | 27.21 | 0.504 | 0.00 | 1.26 |
| O2 | 63 | P1 | 27.12 | 0.483 | 3.46 | 3.57 |
| O3 | 63 | P1 | 26.94 | 0.573 | 4.30 | 3.66 |
| O4 | 63 | P1 | 27.02 | 0.185 | 5.17 | 4.53 |
| F2-5 | 63 | P1 | 26.72 | 0.427 | 5.66 | 7.49 |
| O6 | 63 | P1 | 27.21 | 0.270 | 6.49 | 6.70 |
| O7 | 63 | P1 | 26.96 | 0.511 | 6.65 | 9.39 |
| O8 | 63 | P1 | 27.24 | 0.340 | 6.83 | 5.83 |
| O9 | 63 | P1 | 26.97 | 0.514 | 7.46 | 6.48 |
| O10 | 63 | P1 | 27.09 | 0.347 | 7.56 | 6.84 |
| O11 | 63 | P1 | 26.90 | 0.504 | 9.86 | 9.86 |
| O12 | 63 | P1 | 27.01 | 0.238 | 10.39 | 9.39 |
| O13 | 63 | P1 | 26.88 | 0.526 | 11.92 | 10.83 |
| O14 | 63 | P1 | 26.99 | 0.411 | 12.00 | 11.76 |
| O15 | 63 | P1 | 27.09 | 0.346 | 14.19 | 14.61 |

## The lowest new orderings as DFT relaxed them

## Every temperature

Canonical Monte Carlo (mchammer), cooling 16 boxes of 6×6×6 cells with 1944 shared sites, for about 61 kept sweeps at each temperature. Energies are from the lowest ordering in DFT, and ± is the standard error over the boxes. Vibrations are left out. The random limit has 13.11 meV per atom (± 0.75 over refits, for its height over the lowest ordering's fitted energy), and an entropy of 0.1212 k per atom, from which the rest is integrated. Its error grows on cooling, and can take it below zero
| T (K) | Energy (meV/atom) | Heat capacity (k per shared site) | Entropy (k/atom) | Free energy (meV/atom) |
| --- | --- | --- | --- | --- |
| 40000 | 12.85 ± 0.01 | 0.000 ± 0.000 | 0.1212 | −404.93 |
| 16000 | 12.44 ± 0.01 | 0.003 ± 0.000 | 0.1210 | −154.39 |
| 9000 | 11.93 ± 0.02 | 0.011 ± 0.001 | 0.1205 | −81.51 |
| 6000 | 11.34 ± 0.01 | 0.026 ± 0.001 | 0.1195 | −50.46 |
| 4000 | 10.46 ± 0.01 | 0.051 ± 0.003 | 0.1174 | −30.01 |
| 3000 | 9.61 ± 0.01 | 0.082 ± 0.005 | 0.1145 | −20.00 |
| 2400 | 8.78 ± 0.01 | 0.129 ± 0.008 | 0.1109 | −14.16 |
| 2000 | 8.02 ± 0.01 | 0.163 ± 0.010 | 0.1069 | −10.40 |
| 1700 | 7.31 ± 0.01 | 0.202 ± 0.009 | 0.1024 | −7.69 |
| 1450 | 6.48 ± 0.01 | 0.278 ± 0.021 | 0.0963 | −5.54 |
| 1200 | 5.50 ± 0.01 | 0.335 ± 0.014 | 0.0875 | −3.56 |
| 1050 | 4.80 ± 0.01 | 0.421 ± 0.020 | 0.0803 | −2.47 |
| 1009 | 4.61 ± 0.01 | 0.401 ± 0.016 | 0.0782 | −2.19 |
| 970 | 4.40 ± 0.01 | 0.400 ± 0.017 | 0.0758 | −1.93 |
| 931 | 4.20 ± 0.01 | 0.427 ± 0.018 | 0.0733 | −1.68 |
| 900 | 4.05 ± 0.00 | 0.417 ± 0.015 | 0.0713 | −1.49 |
| 854 | 3.79 ± 0.01 | 0.452 ± 0.014 | 0.0679 | −1.21 |
| 815 | 3.57 ± 0.01 | 0.434 ± 0.018 | 0.0649 | −0.99 |
| 780 | 3.37 ± 0.00 | 0.449 ± 0.016 | 0.0620 | −0.79 |
| 737 | 3.15 ± 0.01 | 0.462 ± 0.012 | 0.0586 | −0.57 |
| 698 | 2.94 ± 0.01 | 0.441 ± 0.017 | 0.0551 | −0.38 |
| 680 | 2.84 ± 0.01 | 0.430 ± 0.016 | 0.0536 | −0.30 |
| 660 | 2.73 ± 0.01 | 0.394 ± 0.018 | 0.0517 | −0.20 |
| 621 | 2.51 ± 0.01 | 0.437 ± 0.025 | 0.0476 | −0.04 |
| 600 | 2.40 ± 0.01 | 0.420 ± 0.021 | 0.0455 | 0.05 |
| 520 | 2.00 ± 0.01 | 0.355 ± 0.029 | 0.0372 | 0.33 |
| 450 | 1.66 ± 0.01 | 0.253 ± 0.033 | 0.0290 | 0.54 |
| 390 | 1.43 ± 0.01 | 0.192 ± 0.021 | 0.0227 | 0.67 |
| 340 | 1.24 ± 0.01 | 0.181 ± 0.028 | 0.0166 | 0.76 |
| 300 | 1.11 ± 0.01 | 0.125 ± 0.016 | 0.0119 | 0.81 |
| 260 | 1.02 ± 0.00 | 0.100 ± 0.021 | 0.0081 | 0.84 |
| 225 | 0.97 ± 0.00 | 0.042 ± 0.013 | 0.0058 | 0.86 |
| 195 | 0.94 ± 0.00 | 0.036 ± 0.009 | 0.0038 | 0.87 |
| 170 | 0.91 ± 0.00 | 0.016 ± 0.004 | 0.0020 | 0.88 |
| 145 | 0.90 ± 0.00 | 0.006 ± 0.002 | 0.0011 | 0.88 |
| 125 | 0.89 ± 0.00 | 0.005 ± 0.002 | 0.0003 | 0.89 |
| 105 | 0.88 ± 0.00 | 0.006 ± 0.003 | −0.0002 | 0.89 |
| 90 | 0.88 ± 0.00 | 0.008 ± 0.005 | −0.0005 | 0.89 |
| 75 | 0.88 ± 0.00 | 0.001 ± 0.001 | −0.0009 | 0.88 |
| 62 | 0.88 ± 0.00 | 0.005 ± 0.005 | −0.0013 | 0.88 |
| 50 | 0.88 ± 0.00 | 0.000 ± 0.000 | −0.0015 | 0.88 |
| 40 | 0.87 ± 0.00 | 0.058 ± 0.028 | −0.0021 | 0.88 |

Order of Ca/Pd/Hg in those boxes. α is the Warren–Cowley parameter of a shell, with its number of neighbours: negative where unlike neighbours are commoner than by chance. The strongest wave's share of the occupations' variance, and the correlation beyond a quarter of the box along each axis (a root mean square), are near 0 without long-range order. Both leave out the order that comes from each element's preference for kinds of site, which the next table has, so they are also 0 in a crystal that is fully ordered in that way
| T (K) | α at 3.89 Å (0.667) | α at 4.09 Å (0.444) | α at 4.27 Å (0.667) | α at 4.42 Å (0.222) | α at 5.30 Å (0.222) | Strongest wave | Far along a | Far along b | Far along c |
| --- | --- | --- | --- | --- | --- | --- | --- | --- | --- |
| 40000 | 0.004 | 0.010 | 0.000 | −0.024 | 0.006 | 0.016 | 0.02 | 0.02 | 0.02 |
| 16000 | 0.008 | −0.001 | 0.014 | −0.051 | 0.033 | 0.017 | 0.02 | 0.02 | 0.02 |
| 9000 | 0.029 | 0.014 | 0.030 | −0.084 | 0.048 | 0.017 | 0.02 | 0.02 | 0.02 |
| 6000 | 0.033 | 0.027 | 0.043 | −0.132 | 0.047 | 0.016 | 0.02 | 0.02 | 0.02 |
| 4000 | 0.058 | 0.054 | 0.069 | −0.203 | 0.077 | 0.016 | 0.02 | 0.02 | 0.02 |
| 3000 | 0.079 | 0.096 | 0.094 | −0.260 | 0.078 | 0.016 | 0.02 | 0.02 | 0.02 |
| 2400 | 0.092 | 0.144 | 0.109 | −0.297 | 0.069 | 0.016 | 0.02 | 0.02 | 0.02 |
| 2000 | 0.103 | 0.196 | 0.135 | −0.357 | 0.043 | 0.016 | 0.02 | 0.02 | 0.02 |
| 1700 | 0.114 | 0.255 | 0.149 | −0.405 | 0.018 | 0.015 | 0.02 | 0.02 | 0.02 |
| 1450 | 0.117 | 0.340 | 0.167 | −0.456 | −0.037 | 0.015 | 0.02 | 0.02 | 0.02 |
| 1200 | 0.103 | 0.443 | 0.189 | −0.538 | −0.104 | 0.014 | 0.02 | 0.02 | 0.02 |
| 1050 | 0.089 | 0.526 | 0.204 | −0.601 | −0.169 | 0.013 | 0.02 | 0.02 | 0.02 |
| 1009 | 0.081 | 0.550 | 0.207 | −0.627 | −0.191 | 0.013 | 0.02 | 0.02 | 0.02 |
| 970 | 0.074 | 0.572 | 0.212 | −0.648 | −0.215 | 0.013 | 0.02 | 0.02 | 0.02 |
| 931 | 0.063 | 0.599 | 0.217 | −0.665 | −0.241 | 0.012 | 0.02 | 0.02 | 0.02 |
| 900 | 0.057 | 0.617 | 0.221 | −0.683 | −0.258 | 0.012 | 0.02 | 0.02 | 0.02 |
| 854 | 0.039 | 0.647 | 0.226 | −0.717 | −0.299 | 0.012 | 0.02 | 0.02 | 0.01 |
| 815 | 0.027 | 0.674 | 0.233 | −0.744 | −0.325 | 0.011 | 0.01 | 0.01 | 0.01 |
| 780 | 0.012 | 0.696 | 0.239 | −0.767 | −0.359 | 0.011 | 0.01 | 0.01 | 0.01 |
| 737 | −0.007 | 0.723 | 0.243 | −0.797 | −0.400 | 0.010 | 0.01 | 0.01 | 0.01 |
| 698 | −0.026 | 0.749 | 0.248 | −0.829 | −0.435 | 0.010 | 0.01 | 0.01 | 0.01 |
| 680 | −0.035 | 0.760 | 0.253 | −0.839 | −0.455 | 0.009 | 0.01 | 0.01 | 0.01 |
| 660 | −0.045 | 0.773 | 0.256 | −0.853 | −0.472 | 0.009 | 0.01 | 0.01 | 0.01 |
| 621 | −0.071 | 0.800 | 0.261 | −0.881 | −0.524 | 0.008 | 0.01 | 0.01 | 0.01 |
| 600 | −0.084 | 0.814 | 0.267 | −0.896 | −0.547 | 0.008 | 0.01 | 0.01 | 0.01 |
| 520 | −0.137 | 0.860 | 0.283 | −0.946 | −0.642 | 0.006 | 0.01 | 0.01 | 0.01 |
| 450 | −0.191 | 0.902 | 0.297 | −0.983 | −0.739 | 0.005 | 0.01 | 0.01 | 0.01 |
| 390 | −0.231 | 0.926 | 0.307 | −1.003 | −0.814 | 0.004 | 0.00 | 0.01 | 0.01 |
| 340 | −0.267 | 0.950 | 0.315 | −1.016 | −0.878 | 0.003 | 0.00 | 0.00 | 0.00 |
| 300 | −0.294 | 0.967 | 0.321 | −1.021 | −0.924 | 0.002 | 0.00 | 0.00 | 0.00 |
| 260 | −0.314 | 0.977 | 0.322 | −1.023 | −0.963 | 0.001 | 0.00 | 0.00 | 0.00 |
| 225 | −0.325 | 0.983 | 0.322 | −1.024 | −0.983 | 0.001 | 0.00 | 0.00 | 0.00 |
| 195 | −0.333 | 0.990 | 0.324 | −1.024 | −0.996 | 0.000 | 0.00 | 0.00 | 0.00 |
| 170 | −0.340 | 0.994 | 0.325 | −1.024 | −1.008 | 0.000 | 0.00 | 0.00 | 0.00 |
| 145 | −0.343 | 0.995 | 0.324 | −1.025 | −1.014 | 0.000 | 0.00 | 0.00 | 0.00 |
| 125 | −0.345 | 0.997 | 0.325 | −1.025 | −1.016 | 0.000 | 0.00 | 0.00 | 0.00 |
| 105 | −0.346 | 0.997 | 0.325 | −1.025 | −1.018 | 0.000 | 0.00 | 0.00 | 0.00 |
| 90 | −0.347 | 0.998 | 0.325 | −1.025 | −1.020 | 0.000 | 0.00 | 0.00 | 0.00 |
| 75 | −0.347 | 0.999 | 0.325 | −1.025 | −1.020 | 0.000 | 0.00 | 0.00 | 0.00 |
| 62 | −0.348 | 0.999 | 0.326 | −1.025 | −1.021 | 0.000 | 0.00 | 0.00 | 0.00 |
| 50 | −0.348 | 0.999 | 0.326 | −1.025 | −1.021 | 0.000 | 0.00 | 0.00 | 0.00 |
| 40 | −0.349 | 0.999 | 0.325 | −1.025 | −1.023 | 0.000 | 0.00 | 0.00 | 0.00 |

The three sizes side by side, as 4×4×2 / 4×4×4 / 6×6×6 cells, with about 2667 / 464 / 61 kept sweeps at each temperature. A larger box whose energy stays above a smaller one's may have fallen out of equilibrium, and its entropy is then too high
| T (K) | Energy (meV/atom) | Heat capacity (k per shared site) | Strongest wave of Ca/Pd/Hg |
| --- | --- | --- | --- |
| 40000 | 12.84 / 12.82 / 12.85 | 0.00 / 0.00 / 0.00 | 0.09 / 0.05 / 0.02 |
| 16000 | 12.45 / 12.44 / 12.44 | 0.00 / 0.00 / 0.00 | 0.09 / 0.05 / 0.02 |
| 9000 | 11.94 / 11.91 / 11.93 | 0.01 / 0.01 / 0.01 | 0.09 / 0.05 / 0.02 |
| 6000 | 11.31 / 11.33 / 11.34 | 0.02 / 0.02 / 0.03 | 0.09 / 0.05 / 0.02 |
| 4000 | 10.44 / 10.45 / 10.46 | 0.05 / 0.05 / 0.05 | 0.09 / 0.05 / 0.02 |
| 3000 | 9.62 / 9.60 / 9.61 | 0.09 / 0.09 / 0.08 | 0.09 / 0.05 / 0.02 |
| 2400 | 8.79 / 8.79 / 8.78 | 0.13 / 0.13 / 0.13 | 0.09 / 0.05 / 0.02 |
| 2000 | 8.00 / 8.02 / 8.02 | 0.18 / 0.17 / 0.16 | 0.08 / 0.05 / 0.02 |
| 1700 | 7.25 / 7.27 / 7.31 | 0.24 / 0.24 / 0.20 | 0.08 / 0.05 / 0.02 |
| 1450 | 6.46 / 6.48 / 6.48 | 0.28 / 0.29 / 0.28 | 0.08 / 0.04 / 0.01 |
| 1200 | 5.48 / 5.50 / 5.50 | 0.35 / 0.36 / 0.34 | 0.07 / 0.04 / 0.01 |
| 1050 | 4.78 / 4.80 / 4.80 | 0.41 / 0.39 / 0.42 | 0.07 / 0.04 / 0.01 |
| 1009 | 4.57 / 4.58 / 4.61 | 0.39 / 0.40 / 0.40 | 0.07 / 0.04 / 0.01 |
| 970 | 4.37 / 4.40 / 4.40 | 0.43 / 0.41 / 0.40 | 0.07 / 0.04 / 0.01 |
| 931 | 4.18 / 4.19 / 4.20 | 0.43 / 0.42 / 0.43 | 0.06 / 0.04 / 0.01 |
| 900 | 4.02 / 4.03 / 4.05 | 0.44 / 0.44 / 0.42 | 0.06 / 0.04 / 0.01 |
| 854 | 3.75 / 3.77 / 3.79 | 0.45 / 0.43 / 0.45 | 0.06 / 0.03 / 0.01 |
| 815 | 3.55 / 3.57 / 3.57 | 0.44 / 0.45 / 0.43 | 0.06 / 0.03 / 0.01 |
| 780 | 3.36 / 3.38 / 3.37 | 0.46 / 0.45 / 0.45 | 0.06 / 0.03 / 0.01 |
| 737 | 3.12 / 3.13 / 3.15 | 0.45 / 0.44 / 0.46 | 0.05 / 0.03 / 0.01 |
| 698 | 2.90 / 2.92 / 2.94 | 0.45 / 0.44 / 0.44 | 0.05 / 0.03 / 0.01 |
| 680 | 2.80 / 2.83 / 2.84 | 0.45 / 0.45 / 0.43 | 0.05 / 0.03 / 0.01 |
| 660 | 2.69 / 2.71 / 2.73 | 0.44 / 0.45 / 0.39 | 0.05 / 0.03 / 0.01 |
| 621 | 2.49 / 2.50 / 2.51 | 0.45 / 0.43 / 0.44 | 0.04 / 0.02 / 0.01 |
| 600 | 2.37 / 2.40 / 2.40 | 0.42 / 0.43 / 0.42 | 0.04 / 0.02 / 0.01 |
| 520 | 1.96 / 1.98 / 2.00 | 0.42 / 0.45 / 0.36 | 0.03 / 0.02 / 0.01 |
| 450 | 1.61 / 1.66 / 1.66 | 0.35 / 0.33 / 0.25 | 0.02 / 0.01 / 0.00 |
| 390 | 1.37 / 1.41 / 1.43 | 0.32 / 0.29 / 0.19 | 0.02 / 0.01 / 0.00 |
| 340 | 1.18 / 1.21 / 1.24 | 0.26 / 0.24 / 0.18 | 0.01 / 0.01 / 0.00 |
| 300 | 1.06 / 1.08 / 1.11 | 0.25 / 0.23 / 0.13 | 0.01 / 0.00 / 0.00 |
| 260 | 0.95 / 1.00 / 1.02 | 0.17 / 0.11 / 0.10 | 0.00 / 0.00 / 0.00 |
| 225 | 0.90 / 0.91 / 0.97 | 0.09 / 0.09 / 0.04 | 0.00 / 0.00 / 0.00 |
| 195 | 0.88 / 0.89 / 0.94 | 0.04 / 0.05 / 0.04 | 0.00 / 0.00 / 0.00 |
| 170 | 0.87 / 0.87 / 0.91 | 0.00 / 0.01 / 0.02 | 0.00 / 0.00 / 0.00 |
| 145 | 0.87 / 0.87 / 0.90 | 0.00 / 0.00 / 0.01 | 0.00 / 0.00 / 0.00 |
| 125 | 0.87 / 0.87 / 0.89 | 0.01 / 0.00 / 0.01 | 0.00 / 0.00 / 0.00 |
| 105 | 0.87 / 0.87 / 0.88 | 0.00 / 0.00 / 0.01 | 0.00 / 0.00 / 0.00 |
| 90 | 0.87 / 0.87 / 0.88 | 0.00 / 0.00 / 0.01 | 0.00 / 0.00 / 0.00 |
| 75 | 0.87 / 0.87 / 0.88 | 0.00 / 0.00 / 0.00 | 0.00 / 0.00 / 0.00 |
| 62 | 0.87 / 0.87 / 0.88 | 0.00 / 0.00 / 0.01 | 0.00 / 0.00 / 0.00 |
| 50 | 0.87 / 0.87 / 0.88 | 0.00 / 0.00 / 0.00 | 0.00 / 0.00 / 0.00 |
| 40 | 0.87 / 0.87 / 0.87 | 0.00 / 0.00 / 0.06 | 0.00 / 0.00 / 0.00 |
